# More states and competing phases in DFT: KRbAgSn3F9

DFT here is VASP in r²SCAN+rVV10.

S16, as DFT relaxed it:
P-1; a 7.502, b 12.447, c 12.656, α 112.2, β 91.2, γ 96.2
K 2i 0.380 0.424 0.831
K 2i 0.879 0.922 0.336
Rb 2i 0.861 0.313 0.933
Rb 2i 0.364 0.810 0.434
Ag 2i 0.814 0.685 0.693
Ag 2i 0.264 0.101 0.113
Sn 2i 0.890 0.170 0.178
Sn 2i 0.653 0.767 0.006
Sn 2i 0.896 0.507 0.748
Sn 2i 0.446 0.634 0.647
Sn 2i 0.149 0.273 0.501
Sn 2i 0.396 0.005 0.250
F 2i 0.257 0.511 0.654
F 2i 0.705 0.263 0.148
F 2i 0.298 0.604 0.228
F 2i 0.063 0.481 0.858
F 2i 0.528 0.162 0.861
F 2i 0.485 0.625 0.992
F 2i 0.184 0.372 0.080
F 2i 0.881 0.096 0.002
F 2i 0.203 0.239 0.862
F 2i 0.739 0.028 0.177
F 2i 0.266 0.750 0.652
F 2i 0.797 0.105 0.722
F 2i 0.563 0.983 0.362
F 2i 0.036 0.657 0.370
F 2i 0.985 0.127 0.488
F 2i 0.671 0.865 0.587
F 2i 0.410 0.584 0.476
F 2i 0.709 0.737 0.368
K has 7 F at 2.54–3.02 Å; Rb has 10 F at 2.83–3.23 Å; Ag has 1 or 5 F at 2.45–3.81 Å; Sn has 3 or 4 F at 1.99–2.27 Å; Ag–Sn contacts of 2.66–2.69 Å.

The relaxation of S16 on the coarser k-mesh, printed by the script:
step   energy/eV  volume/Å³  force/(eV/Å)  pressure/GPa  cycles
   1  -714.79882   1086.172        0.5574          0.98      19
   2  -714.75057    1064.59        0.5616         1.725      25
   3  -714.92988   1085.447        0.0731         0.107      41
   4  -714.92743   1088.391        0.1096         0.004      18
   5  -714.93382   1090.066        0.0394        -0.155      29
   6  -714.93645   1087.771        0.0529        -0.092      18
   7  -714.93894   1085.243        0.0343        -0.016      31

VASP's OSZICAR for S16, on the final 3×2×2 k-mesh:
       N       E                     dE             d eps       ncg     rms          rms(c)
DAV:   1    -0.714820878132E+03   -0.71482E+03   -0.14446E+01  9380   0.371E+01    0.662E+01
DAV:   2    -0.714870144284E+03   -0.49266E-01   -0.37584E+00 10290   0.151E+01    0.482E+01
DAV:   3    -0.714959210086E+03   -0.89066E-01   -0.11283E+00 11200   0.776E+00    0.287E+01
DAV:   4    -0.714939610962E+03    0.19599E-01   -0.32517E-01 11200   0.513E+00    0.119E+01
DAV:   5    -0.714946929284E+03   -0.73183E-02   -0.95671E-02 11200   0.170E+00    0.694E+00
DAV:   6    -0.714947997454E+03   -0.10682E-02   -0.28067E-02 11200   0.911E-01    0.340E+00
DAV:   7    -0.714948069577E+03   -0.72122E-04   -0.12412E-02 11200   0.615E-01    0.707E-01
DAV:   8    -0.714948389479E+03   -0.31990E-03   -0.60972E-03 11200   0.437E-01    0.287E-01
DAV:   9    -0.714948752534E+03   -0.36306E-03   -0.35794E-03 11200   0.290E-01    0.467E-01
DAV:  10    -0.714948972153E+03   -0.21962E-03   -0.21825E-03 11200   0.209E-01    0.422E-01
DAV:  11    -0.714949082462E+03   -0.11031E-03   -0.13531E-03 10690   0.173E-01    0.288E-02
DAV:  12    -0.714949180732E+03   -0.98270E-04   -0.81237E-04  8860   0.127E-01    0.946E-02
DAV:  13    -0.714949241355E+03   -0.60623E-04   -0.50453E-04  7720   0.109E-01    0.493E-02
DAV:  14    -0.714949285268E+03   -0.43912E-04   -0.31467E-04  6670   0.862E-02    0.122E-02
DAV:  15    -0.714949303148E+03   -0.17880E-04   -0.18554E-04  5870   0.730E-02    0.267E-02
DAV:  16    -0.714949315580E+03   -0.12433E-04   -0.12432E-04  5530   0.617E-02
   1 F= -.71494932E+03 E0= -.71494932E+03  d E =-.844308E-64

S2, as DFT relaxed it:
P1; a 8.403, b 11.205, c 12.271, α 75.5, β 90.0, γ 79.3
K 0.353 0.235 0.414
K 0.150 0.051 0.709
K 0.851 0.235 0.914
K 0.652 0.049 0.210
Rb 0.152 0.045 0.206
Rb 0.848 0.256 0.414
Rb 0.653 0.043 0.706
Rb 0.348 0.255 0.914
Ag 0.384 0.645 0.559
Ag 0.030 0.647 0.564
Ag 0.881 0.648 0.062
Ag 0.527 0.644 0.056
Sn 0.272 0.640 0.350
Sn 0.769 0.653 0.271
Sn 0.057 0.401 0.632
Sn 0.071 0.411 0.130
Sn 0.932 0.892 0.490
Sn 0.453 0.884 0.492
Sn 0.781 0.640 0.851
Sn 0.278 0.653 0.770
Sn 0.554 0.399 0.132
Sn 0.572 0.410 0.629
Sn 0.435 0.891 0.990
Sn 0.956 0.884 0.993
F 0.308 0.493 0.283
F 0.018 0.618 0.345
F 0.930 0.020 0.579
F 0.106 0.277 0.276
F 0.674 0.957 0.494
F 0.568 0.282 0.540
F 0.117 0.272 0.545
F 0.755 0.515 0.405
F 0.731 0.800 0.338
F 0.179 0.928 0.458
F 0.756 0.780 0.713
F 0.921 0.018 0.848
F 0.895 0.025 0.346
F 0.389 0.013 0.580
F 0.503 0.675 0.275
F 0.317 0.364 0.667
F 0.827 0.338 0.625
F 0.079 0.267 0.776
F 0.778 0.493 0.787
F 0.517 0.677 0.822
F 0.430 0.018 0.080
F 0.607 0.275 0.774
F 0.175 0.956 0.995
F 0.067 0.284 0.039
F 0.617 0.269 0.046
F 0.322 0.514 0.909
F 0.201 0.799 0.834
F 0.678 0.928 0.959
F 0.189 0.781 0.217
F 0.422 0.017 0.346
F 0.394 0.023 0.845
F 0.889 0.014 0.079
F 0.032 0.615 0.798
F 0.818 0.367 0.165
F 0.327 0.335 0.127
F 0.581 0.266 0.276
K has 7 F at 2.56–2.89 Å; Rb has 9 F at 2.77–3.04 Å; Ag has 0 to 4 F at 2.79–3.58 Å; Sn has 4 F at 1.98–2.32 Å; Ag–Sn contacts of 2.63–2.65 Å.

The relaxation of S2 on the coarser k-mesh, printed by the script:
step   energy/eV  volume/Å³  force/(eV/Å)  pressure/GPa  cycles
   1  -714.79224   1097.281        0.5596         0.986      18
   2  -714.75436    1117.93        0.5475         0.439      22
   3  -714.89286   1103.061        0.0533        -0.165      27
   4  -714.87461   1095.496         0.182         -0.13      29
   5  -714.90722   1096.554         0.085        -0.008      29
   6  -714.88584   1094.236         0.083         0.095      25
   7   -714.9048   1097.791        0.0542        -0.041      30
   8  -714.90719   1097.623        0.0316        -0.055       5

VASP's OSZICAR for S2, on the final 3×2×2 k-mesh:
       N       E                     dE             d eps       ncg     rms          rms(c)
DAV:   1    -0.715777278182E+03   -0.71578E+03   -0.29344E+01 10490   0.432E+01    0.886E+01
DAV:   2    -0.714810949482E+03    0.96633E+00   -0.50106E+00 10750   0.276E+01    0.572E+01
DAV:   3    -0.714946329923E+03   -0.13538E+00   -0.19135E+00 10920   0.105E+01    0.576E+00
DAV:   4    -0.714880235451E+03    0.66094E-01   -0.64185E-01 10870   0.913E+00    0.805E+00
DAV:   5    -0.714889354947E+03   -0.91195E-02   -0.12812E-01 11200   0.209E+00    0.291E+00
DAV:   6    -0.714892195522E+03   -0.28406E-02   -0.39176E-02 11160   0.136E+00    0.496E+00
DAV:   7    -0.714893153143E+03   -0.95762E-03   -0.17980E-02 11200   0.642E-01    0.380E+00
DAV:   8    -0.714893216198E+03   -0.63055E-04   -0.74076E-03 11200   0.395E-01    0.247E+00
DAV:   9    -0.714893169925E+03    0.46273E-04   -0.41064E-03 11200   0.363E-01    0.619E-01
DAV:  10    -0.714893390067E+03   -0.22014E-03   -0.22945E-03 11170   0.231E-01    0.242E-01
DAV:  11    -0.714893524425E+03   -0.13436E-03   -0.13321E-03  9670   0.179E-01    0.265E-02
DAV:  12    -0.714893619685E+03   -0.95260E-04   -0.80418E-04  7060   0.117E-01    0.845E-02
DAV:  13    -0.714893729151E+03   -0.10947E-03   -0.53841E-04  6940   0.112E-01    0.171E-02
DAV:  14    -0.714893766972E+03   -0.37820E-04   -0.35268E-04  6760   0.790E-02    0.214E-02
DAV:  15    -0.714893788584E+03   -0.21613E-04   -0.22866E-04  6400   0.752E-02    0.210E-02
DAV:  16    -0.714893799569E+03   -0.10984E-04   -0.13432E-04  5530   0.567E-02
   1 F= -.71489380E+03 E0= -.71489380E+03  d E =-.194578E-11

S8, as DFT relaxed it:
P1; a 7.462, b 11.092, c 13.954, α 106.1, β 97.7, γ 95.5
K 0.669 0.782 0.032
K 0.641 0.622 0.493
K 0.178 0.805 0.539
K 0.133 0.602 0.985
Rb 0.420 0.809 0.290
Rb 0.900 0.590 0.233
Rb 0.922 0.810 0.786
Rb 0.381 0.593 0.741
Ag 0.239 0.202 0.121
Ag 0.012 0.206 0.381
Ag 0.841 0.204 0.561
Ag 0.461 0.198 0.956
Sn 0.577 0.206 0.402
Sn 0.945 0.956 0.312
Sn 0.370 0.444 0.211
Sn 0.728 0.187 0.109
Sn 0.192 0.952 0.076
Sn 0.120 0.454 0.449
Sn 0.098 0.210 0.898
Sn 0.455 0.965 0.823
Sn 0.842 0.435 0.698
Sn 0.211 0.197 0.609
Sn 0.701 0.977 0.582
Sn 0.614 0.427 0.945
F 0.686 0.239 0.266
F 0.225 0.525 0.335
F 0.457 0.358 0.394
F 0.240 0.570 0.159
F 0.564 0.578 0.303
F 0.085 0.835 0.364
F 0.090 0.878 0.189
F 0.427 0.068 0.289
F 0.756 0.816 0.223
F 0.909 0.148 0.987
F 0.554 0.471 0.109
F 0.952 0.313 0.175
F 0.954 0.583 0.436
F 0.812 0.567 0.026
F 0.359 0.824 0.088
F 0.774 0.928 0.419
F 0.820 0.033 0.134
F 0.500 0.840 0.498
F 0.189 0.265 0.770
F 0.695 0.489 0.823
F 0.949 0.351 0.901
F 0.716 0.573 0.662
F 0.035 0.568 0.795
F 0.591 0.833 0.863
F 0.604 0.910 0.699
F 0.948 0.071 0.787
F 0.266 0.830 0.728
F 0.355 0.154 0.476
F 0.032 0.488 0.595
F 0.416 0.339 0.653
F 0.447 0.559 0.939
F 0.318 0.587 0.536
F 0.862 0.842 0.589
F 0.274 0.912 0.927
F 0.338 0.060 0.643
F 0.992 0.818 0.990
K has 7 F at 2.54–2.97 Å; Rb has 9 F at 2.79–3.03 Å; Ag has 2 to 4 F at 2.67–3.60 Å; Sn has 4 F at 1.98–2.35 Å; Ag–Sn contacts of 2.65–2.66 Å.

The relaxation of S8 on the coarser k-mesh, printed by the script:
step   energy/eV  volume/Å³  force/(eV/Å)  pressure/GPa  cycles
   1  -714.72774   1091.489        0.5599         1.034      18
   2  -714.68179   1069.797        0.5622          1.73      23
   3  -714.83981   1092.488        0.0643        -0.066      25
   4  -714.84066   1089.444        0.0767        -0.038       5
   5  -714.85223   1091.185         0.052         -0.03      31
   6  -714.85592    1092.76        0.1257        -0.373      43
   7  -714.84024   1083.279        0.1647         0.156      28
   8  -714.86028   1085.223         0.044         0.121       5
   9   -714.8594   1088.045        0.0856         0.026      43
  10  -714.86347   1089.007        0.0368        -0.016       6

VASP's OSZICAR for S8, on the final 3×2×2 k-mesh:
       N       E                     dE             d eps       ncg     rms          rms(c)
DAV:   1    -0.715347572798E+03   -0.71535E+03   -0.22408E+01 10460   0.358E+01    0.659E+01
DAV:   2    -0.714839107172E+03    0.50847E+00   -0.34319E+00 10940   0.191E+01    0.430E+01
DAV:   3    -0.714926318075E+03   -0.87211E-01   -0.13035E+00 11090   0.995E+00    0.600E+00
DAV:   4    -0.714884162000E+03    0.42156E-01   -0.42287E-01 10850   0.726E+00    0.631E+00
DAV:   5    -0.714890664151E+03   -0.65022E-02   -0.98057E-02 11200   0.234E+00    0.311E+00
DAV:   6    -0.714893032787E+03   -0.23686E-02   -0.31646E-02 11140   0.162E+00    0.321E+00
DAV:   7    -0.714893790750E+03   -0.75796E-03   -0.14030E-02 11200   0.655E-01    0.234E+00
DAV:   8    -0.714894158134E+03   -0.36738E-03   -0.66961E-03 11180   0.394E-01    0.205E+00
DAV:   9    -0.714894082440E+03    0.75694E-04   -0.39456E-03 11190   0.350E-01    0.191E-01
DAV:  10    -0.714894303152E+03   -0.22071E-03   -0.22638E-03 11200   0.236E-01    0.727E-02
DAV:  11    -0.714894477404E+03   -0.17425E-03   -0.13581E-03 10570   0.180E-01    0.240E-01
DAV:  12    -0.714894534069E+03   -0.56665E-04   -0.80508E-04  7300   0.128E-01    0.636E-02
DAV:  13    -0.714894637211E+03   -0.10314E-03   -0.52697E-04  7180   0.118E-01    0.489E-02
DAV:  14    -0.714894674856E+03   -0.37646E-04   -0.33963E-04  6560   0.851E-02    0.106E-01
DAV:  15    -0.714894698081E+03   -0.23224E-04   -0.21850E-04  6040   0.773E-02    0.137E-01
DAV:  16    -0.714894711547E+03   -0.13466E-04   -0.13926E-04  5440   0.599E-02
   1 F= -.71489471E+03 E0= -.71489471E+03  d E =-.478100E-75

S14, as DFT relaxed it:
P1; a 7.446, b 7.476, c 21.073, α 88.7, β 88.7, γ 68.5
K 0.473 0.196 0.364
K 0.972 0.185 0.457
K 0.935 0.680 0.957
K 0.942 0.180 0.860
Rb 0.477 0.688 0.457
Rb 0.976 0.696 0.346
Rb 0.429 0.185 0.966
Rb 0.447 0.682 0.858
Ag 0.860 0.172 0.162
Ag 0.570 0.568 0.156
Ag 0.333 0.291 0.659
Ag 0.970 0.632 0.657
Sn 0.921 0.171 0.038
Sn 0.917 0.626 0.154
Sn 0.470 0.712 0.274
Sn 0.417 0.693 0.041
Sn 0.434 0.267 0.159
Sn 0.981 0.197 0.279
Sn 0.484 0.171 0.540
Sn 0.437 0.610 0.658
Sn 0.944 0.691 0.781
Sn 0.969 0.690 0.533
Sn 0.019 0.183 0.658
Sn 0.461 0.175 0.779
F 0.032 0.745 0.086
F 0.652 0.399 0.014
F 0.604 0.291 0.474
F 0.389 0.556 0.339
F 0.190 0.348 0.107
F 0.850 0.867 0.207
F 0.878 0.554 0.467
F 0.765 0.483 0.297
F 0.568 0.839 0.340
F 0.208 0.961 0.014
F 0.078 0.816 0.466
F 0.839 0.110 0.348
F 0.528 0.042 0.101
F 0.145 0.522 0.213
F 0.339 0.089 0.474
F 0.197 0.916 0.304
F 0.113 0.286 0.345
F 0.360 0.119 0.228
F 0.506 0.754 0.587
F 0.243 0.460 0.514
F 0.022 0.315 0.975
F 0.852 0.548 0.847
F 0.747 0.427 0.648
F 0.537 0.714 0.729
F 0.295 0.593 0.974
F 0.220 0.460 0.801
F 0.050 0.812 0.846
F 0.708 0.921 0.503
F 0.569 0.779 0.975
F 0.311 0.086 0.845
F 0.917 0.093 0.584
F 0.191 0.881 0.669
F 0.841 0.042 0.968
F 0.683 0.918 0.814
F 0.575 0.286 0.846
F 0.879 0.123 0.732
K has 6 or 7 F at 2.55–2.94 Å; Rb has 9 or 10 F at 2.77–3.18 Å; Ag has 0 to 2 F at 2.48–2.92 Å; Sn has 3 or 4 F at 1.98–2.33 Å; Ag–Sn contacts of 2.65–2.69 Å.

The relaxation of S14 on the coarser k-mesh, printed by the script:
step   energy/eV  volume/Å³  force/(eV/Å)  pressure/GPa  cycles
   1  -714.70795   1092.812        0.5716         1.013      18
   2  -714.66446   1114.803        0.5511         0.403      21
   3  -714.82109   1094.825        0.1225        -0.059      32
   4  -714.81226   1091.938         0.238        -0.113      38
   5   -714.8323   1091.227        0.0356         0.044      27

VASP's OSZICAR for S14, on the final 4×4×1 k-mesh:
       N       E                     dE             d eps       ncg     rms          rms(c)
DAV:   1    -0.714763262717E+03   -0.71476E+03   -0.12052E+01 13020   0.353E+01    0.462E+01
DAV:   2    -0.714835083597E+03   -0.71821E-01   -0.18773E+00 14190   0.102E+01    0.336E+01
DAV:   3    -0.714923815549E+03   -0.88732E-01   -0.10089E+00 14400   0.107E+01    0.231E+01
DAV:   4    -0.714851979289E+03    0.71836E-01   -0.44508E-01 14400   0.814E+00    0.814E+00
DAV:   5    -0.714860081908E+03   -0.81026E-02   -0.11100E-01 14400   0.168E+00    0.431E+00
DAV:   6    -0.714861738337E+03   -0.16564E-02   -0.27490E-02 14400   0.955E-01    0.466E+00
DAV:   7    -0.714861423209E+03    0.31513E-03   -0.10744E-02 14400   0.492E-01    0.225E+00
DAV:   8    -0.714861184889E+03    0.23832E-03   -0.51288E-03 14400   0.451E-01    0.421E-01
DAV:   9    -0.714861410833E+03   -0.22594E-03   -0.25991E-03 14400   0.224E-01    0.337E-01
DAV:  10    -0.714861520802E+03   -0.10997E-03   -0.14579E-03 13815   0.182E-01    0.157E-01
DAV:  11    -0.714861608229E+03   -0.87428E-04   -0.87827E-04 11070   0.120E-01    0.109E-01
DAV:  12    -0.714861651676E+03   -0.43447E-04   -0.53556E-04  9495   0.112E-01    0.971E-03
DAV:  13    -0.714861699196E+03   -0.47520E-04   -0.33717E-04  8955   0.742E-02    0.306E-02
DAV:  14    -0.714861718906E+03   -0.19710E-04   -0.21975E-04  8235   0.747E-02    0.107E-02
DAV:  15    -0.714861733418E+03   -0.14511E-04   -0.13284E-04  7245   0.525E-02
   1 F= -.71486173E+03 E0= -.71486173E+03  d E =-.388234E-23

S27, as DFT relaxed it:
P1; a 7.439, b 11.209, c 13.999, α 106.3, β 98.3, γ 97.2
K 0.892 0.910 0.496
K 0.687 0.091 0.290
K 0.392 0.908 0.998
K 0.194 0.106 0.797
Rb 0.941 0.104 0.039
Rb 0.133 0.890 0.240
Rb 0.431 0.108 0.546
Rb 0.637 0.907 0.745
Ag 0.348 0.500 0.395
Ag 0.500 0.500 0.215
Ag 0.867 0.507 0.831
Ag 0.074 0.507 0.667
Sn 0.759 0.506 0.380
Sn 0.345 0.746 0.463
Sn 0.221 0.253 0.335
Sn 0.123 0.498 0.170
Sn 0.597 0.736 0.200
Sn 0.492 0.266 0.084
Sn 0.235 0.500 0.884
Sn 0.840 0.736 0.956
Sn 0.721 0.274 0.837
Sn 0.602 0.507 0.669
Sn 0.100 0.754 0.701
Sn 0.974 0.261 0.574
F 0.061 0.868 0.032
F 0.761 0.797 0.101
F 0.792 0.870 0.302
F 0.909 0.358 0.115
F 0.916 0.656 0.484
F 0.009 0.632 0.130
F 0.164 0.442 0.010
F 0.194 0.871 0.434
F 0.877 0.358 0.385
F 0.377 0.124 0.349
F 0.102 0.184 0.445
F 0.009 0.125 0.245
F 0.769 0.129 0.482
F 0.310 0.212 0.189
F 0.465 0.871 0.173
F 0.444 0.783 0.331
F 0.612 0.127 0.115
F 0.972 0.546 0.297
F 0.566 0.878 0.536
F 0.266 0.824 0.607
F 0.293 0.883 0.807
F 0.391 0.370 0.592
F 0.411 0.642 0.985
F 0.503 0.649 0.634
F 0.670 0.474 0.516
F 0.693 0.867 0.935
F 0.372 0.357 0.871
F 0.882 0.144 0.848
F 0.619 0.210 0.953
F 0.514 0.137 0.751
F 0.287 0.135 0.988
F 0.797 0.228 0.679
F 0.965 0.888 0.675
F 0.946 0.790 0.824
F 0.098 0.132 0.619
F 0.409 0.545 0.779
K has 7 F at 2.56–2.97 Å; Rb has 9 F at 2.76–3.08 Å; Ag has 0 to 4 F at 2.66–3.48 Å; Sn has 4 F at 1.98–2.31 Å; Ag–Sn contacts of 2.65–2.66 Å.

The relaxation of S27 on the coarser k-mesh, printed by the script:
step   energy/eV  volume/Å³  force/(eV/Å)  pressure/GPa  cycles
   1  -714.66467   1093.113        0.5577         1.037      19
   2   -714.6163   1071.384        0.5472         1.694      17
   3  -714.76603   1092.746        0.0923        -0.007      23
   4  -714.76527    1091.63        0.1339        -0.047      24
   5  -714.78508   1092.483        0.0462         0.039      21
   6  -714.78269   1095.179        0.0356        -0.094      39
   7  -714.78598   1093.212         0.084        -0.062      31
   8  -714.78259   1087.334        0.0625         0.115      28
   9  -714.79061    1091.51        0.0222        -0.045      30

VASP's OSZICAR for S27, on the final 3×2×2 k-mesh:
       N       E                     dE             d eps       ncg     rms          rms(c)
DAV:   1    -0.715231190597E+03   -0.71523E+03   -0.22545E+01 10420   0.351E+01    0.746E+01
DAV:   2    -0.714768427491E+03    0.46276E+00   -0.34153E+00 10950   0.198E+01    0.486E+01
DAV:   3    -0.714844985181E+03   -0.76558E-01   -0.12236E+00 11080   0.907E+00    0.704E+00
DAV:   4    -0.714814151065E+03    0.30834E-01   -0.39446E-01 10790   0.717E+00    0.722E+00
DAV:   5    -0.714821375987E+03   -0.72249E-02   -0.93289E-02 11200   0.194E+00    0.308E+00
DAV:   6    -0.714822665500E+03   -0.12895E-02   -0.27354E-02 11160   0.132E+00    0.201E+00
DAV:   7    -0.714822812020E+03   -0.14652E-03   -0.10878E-02 11200   0.626E-01    0.511E-01
DAV:   8    -0.714823264199E+03   -0.45218E-03   -0.59664E-03 11160   0.393E-01    0.678E-01
DAV:   9    -0.714823447053E+03   -0.18285E-03   -0.34750E-03 11200   0.323E-01    0.252E-01
DAV:  10    -0.714823762387E+03   -0.31533E-03   -0.21662E-03 11200   0.230E-01    0.298E-01
DAV:  11    -0.714823841637E+03   -0.79250E-04   -0.12767E-03 10300   0.175E-01    0.194E-01
DAV:  12    -0.714823910346E+03   -0.68709E-04   -0.75377E-04  7210   0.120E-01    0.189E-01
DAV:  13    -0.714823974219E+03   -0.63873E-04   -0.48516E-04  7150   0.108E-01    0.204E-01
DAV:  14    -0.714824004888E+03   -0.30669E-04   -0.32328E-04  6670   0.796E-02    0.374E-02
DAV:  15    -0.714824038444E+03   -0.33557E-04   -0.19147E-04  6020   0.753E-02    0.846E-02
DAV:  16    -0.714824068145E+03   -0.29700E-04   -0.11106E-04  5260   0.619E-02    0.112E-01
DAV:  17    -0.714824075111E+03   -0.69664E-05   -0.73035E-05  4900   0.548E-02
   1 F= -.71482408E+03 E0= -.71482408E+03  d E =-.869407E-73

S621, as DFT relaxed it:
P1; a 7.330, b 7.512, c 11.103, α 84.0, β 71.1, γ 70.5
K 0.989 0.315 0.893
K 0.391 0.314 0.092
Rb 0.878 0.817 0.104
Rb 0.485 0.813 0.882
Ag 0.811 0.298 0.494
Ag 0.306 0.810 0.495
Sn 0.691 0.772 0.494
Sn 0.554 0.323 0.732
Sn 0.296 0.828 0.254
Sn 0.191 0.279 0.491
Sn 0.049 0.824 0.731
Sn 0.801 0.328 0.253
F 0.369 0.217 0.870
F 0.627 0.412 0.870
F 0.764 0.038 0.776
F 0.941 0.656 0.349
F 0.799 0.983 0.489
F 0.816 0.659 0.633
F 0.445 0.158 0.350
F 0.299 0.186 0.640
F 0.298 0.492 0.478
F 0.471 0.946 0.114
F 0.599 0.584 0.208
F 0.272 0.683 0.122
F 0.747 0.221 0.116
F 0.058 0.045 0.206
F 0.008 0.415 0.114
F 0.306 0.578 0.778
F 0.088 0.948 0.869
F 0.897 0.683 0.865
K has 6 or 7 F at 2.56–3.00 Å; Rb has 9 F at 2.78–3.05 Å; Ag has 1 F at 2.40–2.44 Å; Sn has 3 or 4 F at 1.98–2.31 Å; Ag–Sn contacts of 2.67–2.69 Å.

The relaxation of S621 on the coarser k-mesh, printed by the script:
step   energy/eV  volume/Å³  force/(eV/Å)  pressure/GPa  cycles
   1  -356.97221    553.633        0.5624         0.866      17
   2  -356.97578     542.63        0.5573         1.455      24
   3  -357.04823    547.058        0.0802        -0.028      29
   4  -357.05234    546.647        0.0565        -0.098      21
   5  -357.05414    544.956        0.0253         0.049      21

VASP's OSZICAR for S621, on the final 4×4×2 k-mesh:
       N       E                     dE             d eps       ncg     rms          rms(c)
DAV:   1    -0.357548945110E+03   -0.35755E+03   -0.16747E+01 13296   0.427E+01    0.854E+01
DAV:   2    -0.357019972468E+03    0.52897E+00   -0.30404E+00 13832   0.302E+01    0.546E+01
DAV:   3    -0.357095885386E+03   -0.75913E-01   -0.10763E+00 14160   0.952E+00    0.312E+00
DAV:   4    -0.357059381775E+03    0.36504E-01   -0.35238E-01 14056   0.955E+00    0.582E+00
DAV:   5    -0.357063626371E+03   -0.42446E-02   -0.63376E-02 14240   0.192E+00    0.220E+00
DAV:   6    -0.357065622221E+03   -0.19959E-02   -0.21287E-02 14224   0.120E+00    0.486E+00
DAV:   7    -0.357065770611E+03   -0.14839E-03   -0.97984E-03 14240   0.650E-01    0.265E+00
DAV:   8    -0.357065773857E+03   -0.32464E-05   -0.33902E-03 14240   0.404E-01    0.132E+00
DAV:   9    -0.357065849171E+03   -0.75313E-04   -0.17225E-03 14240   0.275E-01    0.585E-01
DAV:  10    -0.357065895432E+03   -0.46261E-04   -0.10509E-03 13832   0.199E-01    0.289E-01
DAV:  11    -0.357065970399E+03   -0.74967E-04   -0.61133E-04 11720   0.143E-01    0.173E-01
DAV:  12    -0.357066017374E+03   -0.46975E-04   -0.37018E-04  9392   0.114E-01    0.170E-01
DAV:  13    -0.357066054814E+03   -0.37440E-04   -0.24902E-04  9168   0.943E-02    0.992E-02
DAV:  14    -0.357066074435E+03   -0.19621E-04   -0.16206E-04  8616   0.786E-02    0.310E-02
DAV:  15    -0.357066084358E+03   -0.99232E-05   -0.10449E-04  8080   0.644E-02    0.225E-02
DAV:  16    -0.357066092191E+03   -0.78328E-05   -0.66560E-05  7184   0.553E-02
   1 F= -.35706609E+03 E0= -.35706609E+03  d E =-.693277E-46

S1620, as DFT relaxed it:
P1; a 7.620, b 7.989, c 9.111, α 72.8, β 73.8, γ 82.7
K 0.826 0.341 0.689
K 0.626 0.725 0.372
Rb 0.605 0.704 0.914
Rb 0.397 0.119 0.603
Ag 0.092 0.129 0.255
Ag 0.137 0.469 0.057
Sn 0.763 0.305 0.233
Sn 0.209 0.531 0.306
Sn 0.014 0.953 0.979
Sn 0.450 0.138 0.085
Sn 0.265 0.555 0.745
Sn 0.984 0.880 0.537
F 0.942 0.956 0.765
F 0.704 0.331 0.456
F 0.493 0.196 0.846
F 0.494 0.423 0.265
F 0.117 0.289 0.460
F 0.974 0.659 0.426
F 0.540 0.563 0.677
F 0.268 0.856 0.880
F 0.285 0.493 0.536
F 0.807 0.573 0.133
F 0.643 0.950 0.055
F 0.582 0.092 0.294
F 0.082 0.201 0.847
F 0.658 0.316 0.014
F 0.332 0.760 0.263
F 0.275 0.801 0.592
F 0.966 0.644 0.713
F 0.707 0.883 0.595
K has 9 or 10 F at 2.57–3.13 Å; Rb has 8 or 10 F at 2.72–3.27 Å; Ag has 1 F at 2.51–2.62 Å; Sn has 3 to 5 F at 1.99–2.38 Å; Ag–Sn contacts of 2.64–2.67 Å.

The relaxation of S1620 on the coarser k-mesh, printed by the script:
step   energy/eV  volume/Å³  force/(eV/Å)  pressure/GPa  cycles
   1  -356.86425    513.374        0.5493         0.966      18
   2   -356.8576    503.163        0.5486         1.619      36
   3  -356.92537    510.292        0.0883        -0.029      32
   4  -356.92601    508.179        0.0778        -0.086      22
   5   -356.9334     508.02        0.0191         0.072       5

VASP's OSZICAR for S1620, on the final 3×3×3 k-mesh:
       N       E                     dE             d eps       ncg     rms          rms(c)
DAV:   1     0.897052087802E+04    0.89705E+04   -0.77167E+04  8565   0.957E+03
DAV:   2     0.381176402877E+04   -0.51588E+04   -0.46126E+04  7552   0.253E+03
DAV:   3     0.897466091419E+03   -0.29143E+04   -0.27331E+04  8028   0.921E+02
DAV:   4    -0.131841445884E+03   -0.10293E+04   -0.96899E+03  9321   0.626E+02
DAV:   5    -0.394418168732E+03   -0.26258E+03   -0.25084E+03  9362   0.480E+02
DAV:   6    -0.466118528737E+03   -0.71700E+02   -0.69592E+02  9791   0.275E+02    0.629E+02
DAV:   7    -0.372424204932E+03    0.93694E+02   -0.16865E+02  9904   0.112E+02    0.253E+02
DAV:   8    -0.366639808922E+03    0.57844E+01   -0.36712E+01  9912   0.556E+01    0.110E+02
DAV:   9    -0.357731590097E+03    0.89082E+01   -0.24266E+01  9912   0.518E+01    0.272E+01
DAV:  10    -0.356450659275E+03    0.12809E+01   -0.16211E+01  9912   0.435E+01    0.457E+01
DAV:  11    -0.356791436473E+03   -0.34078E+00   -0.44766E+00  9688   0.210E+01    0.543E+01
DAV:  12    -0.356742714887E+03    0.48722E-01   -0.23349E+00  9800   0.217E+01    0.463E+01
DAV:  13    -0.357220460352E+03   -0.47775E+00   -0.18939E+00  9888   0.210E+01    0.279E+01
DAV:  14    -0.356975599364E+03    0.24486E+00   -0.94139E-01  9784   0.173E+01    0.487E+00
DAV:  15    -0.356976842487E+03   -0.12431E-02   -0.28161E-01  9904   0.491E+00    0.224E+01
DAV:  16    -0.356982034138E+03   -0.51917E-02   -0.58920E-02  9488   0.379E+00    0.118E+01
DAV:  17    -0.356960537964E+03    0.21496E-01   -0.32479E-02  9912   0.270E+00    0.434E+00
DAV:  18    -0.356949908215E+03    0.10630E-01   -0.58861E-02  9912   0.296E+00    0.903E+00
DAV:  19    -0.356954595472E+03   -0.46873E-02   -0.23425E-02  9912   0.118E+00    0.110E+01
DAV:  20    -0.356943562915E+03    0.11033E-01   -0.22224E-02  9496   0.341E+00    0.703E+00
DAV:  21    -0.356943469626E+03    0.93289E-04   -0.14248E-02  9912   0.106E+00    0.295E+00
DAV:  22    -0.356943764758E+03   -0.29513E-03   -0.32200E-03  9328   0.633E-01    0.332E+00
DAV:  23    -0.356943741502E+03    0.23256E-04   -0.60740E-04  9656   0.234E-01    0.269E+00
DAV:  24    -0.356943077722E+03    0.66378E-03   -0.12577E-03  8096   0.743E-01    0.101E+00
DAV:  25    -0.356943214423E+03   -0.13670E-03   -0.27821E-03  9720   0.399E-01    0.179E+00
DAV:  26    -0.356943253483E+03   -0.39060E-04   -0.76463E-04  8736   0.242E-01    0.182E+00
DAV:  27    -0.356943267357E+03   -0.13874E-04   -0.30393E-04  8352   0.108E-01    0.196E+00
DAV:  28    -0.356943189497E+03    0.77859E-04   -0.11148E-04  5312   0.143E-01    0.137E+00
DAV:  29    -0.356943148992E+03    0.40506E-04   -0.17515E-04  7416   0.121E-01    0.524E-01
DAV:  30    -0.356943130358E+03    0.18633E-04   -0.61873E-05  5184   0.158E-01    0.361E-01
DAV:  31    -0.356943121614E+03    0.87442E-05   -0.24128E-04  8160   0.205E-01    0.112E-01
DAV:  32    -0.356943124614E+03   -0.30001E-05   -0.33248E-05  4056   0.763E-02
   1 F= -.35694312E+03 E0= -.35694312E+03  d E =-.213036E-59

S1879, as DFT relaxed it:
P1; a 5.102, b 8.932, c 11.987, α 93.1, β 99.3, γ 92.6
K 0.058 0.532 0.680
K 0.996 0.510 0.359
Rb 0.980 0.981 0.311
Rb 0.077 0.027 0.690
Ag 0.020 0.907 0.001
Ag 0.730 0.412 0.066
Sn 0.396 0.218 0.145
Sn 0.530 0.263 0.483
Sn 0.317 0.718 0.135
Sn 0.630 0.765 0.858
Sn 0.639 0.288 0.849
Sn 0.553 0.786 0.494
F 0.292 0.733 0.315
F 0.244 0.299 0.800
F 0.211 0.356 0.531
F 0.692 0.291 0.680
F 0.325 0.061 0.507
F 0.475 0.029 0.228
F 0.621 0.558 0.488
F 0.693 0.675 0.204
F 0.242 0.779 0.807
F 0.376 0.076 0.997
F 0.005 0.146 0.115
F 0.614 0.063 0.801
F 0.261 0.271 0.313
F 0.468 0.619 0.988
F 0.617 0.550 0.790
F 0.156 0.506 0.148
F 0.673 0.789 0.684
F 0.187 0.733 0.531
K has 7 or 8 F at 2.56–2.96 Å; Rb has 7 or 8 F at 2.67–3.28 Å; Ag has 2 F at 2.31–2.48 Å; Sn has 3 or 4 F at 1.99–2.36 Å; Ag–Sn contacts of 2.63–2.69 Å.

The relaxation of S1879 on the coarser k-mesh, printed by the script:
step   energy/eV  volume/Å³  force/(eV/Å)  pressure/GPa  cycles
   1   -356.2213    543.802        0.5775         0.664      21
   2  -356.22746    532.991         0.575         1.183      29
   3  -356.28605    536.613        0.0919         0.062      26
   4  -356.28833    536.231        0.0611        -0.048      22
   5  -356.29294    535.879        0.0418         0.083      22
   6  -356.29257     537.47        0.0259        -0.103      36

VASP's OSZICAR for S1879, on the final 5×3×2 k-mesh:
       N       E                     dE             d eps       ncg     rms          rms(c)
DAV:   1    -0.356181683031E+03   -0.35618E+03   -0.63713E+00 10632   0.466E+01    0.310E+01
DAV:   2    -0.356229715279E+03   -0.48032E-01   -0.11057E+00 11392   0.141E+01    0.232E+01
DAV:   3    -0.356274228293E+03   -0.44513E-01   -0.55467E-01 11304   0.211E+01    0.186E+01
DAV:   4    -0.356241010697E+03    0.33218E-01   -0.24731E-01 11368   0.109E+01    0.537E+00
DAV:   5    -0.356246073329E+03   -0.50626E-02   -0.69826E-02 11392   0.235E+00    0.363E+00
DAV:   6    -0.356247020040E+03   -0.94671E-03   -0.17824E-02 11392   0.109E+00    0.307E+00
DAV:   7    -0.356246609453E+03    0.41059E-03   -0.63115E-03 11392   0.848E-01    0.321E-01
DAV:   8    -0.356246263352E+03    0.34610E-03   -0.37413E-03 11392   0.764E-01    0.936E-01
DAV:   9    -0.356246502231E+03   -0.23888E-03   -0.20984E-03 11392   0.348E-01    0.332E-01
DAV:  10    -0.356246577925E+03   -0.75694E-04   -0.10425E-03 11376   0.266E-01    0.129E-01
DAV:  11    -0.356246691016E+03   -0.11309E-03   -0.68640E-04 10312   0.198E-01    0.270E-01
DAV:  12    -0.356246690607E+03    0.40897E-06   -0.39907E-04  9152   0.149E-01    0.139E-01
DAV:  13    -0.356246710230E+03   -0.19623E-04   -0.23322E-04  7352   0.101E-01    0.606E-02
DAV:  14    -0.356246723177E+03   -0.12947E-04   -0.14972E-04  6952   0.959E-02    0.522E-03
DAV:  15    -0.356246738101E+03   -0.14924E-04   -0.99269E-05  6760   0.693E-02    0.141E-02
DAV:  16    -0.356246746821E+03   -0.87202E-05   -0.57047E-05  6016   0.629E-02
   1 F= -.35624675E+03 E0= -.35624675E+03  d E =-.557281E-39
